# A search for the first reaction for S1: Zr2Si3Se9O

Its self-consistent runs, the preliminary ones and those for corrections included. Energies and band edges depend on the cutoff and k-points, and different programs and functionals share no zero
| Program | Functional | Cutoff (eV) | Cell | Å³/atom | k-points | Energy (eV) | Pressure (GPa) | Largest force (eV/Å) |
| --- | --- | --- | --- | --- | --- | --- | --- | --- |
| VASP | r2scan+rvv10 (spin) | 500 | Si3O6 | 12.652 | 13 | −88.07432 |  | 0.0494 |
| VASP | r2scan+rvv10 | 600 | Si3O6 | 12.206 | 7 | −88.09408 | −0.076 | 0.0245 |
| VASP | r2scan+rvv10 | 600 | Si3O6 | 12.206 | 27 | −88.09413 | −0.070 | 0.0245 |
| VASP | r2scan+rvv10 (spin) | 500 | Si4Se8 | 28.550 | 8 | −154.07810 |  | 0.0555 |
| VASP | r2scan+rvv10 | 600 | Si4Se8 | 26.765 | 6 | −154.13678 | 0.025 | 0.0063 |
| VASP | r2scan+rvv10 | 600 | Si4Se8 | 26.777 | 6 | −154.13683 | −0.001 | 0.0020 |
| VASP | r2scan+rvv10 | 600 | Si4Se8 | 26.777 | 24 | −154.15526 | 0.006 | 0.0141 |
| VASP | r2scan+rvv10 (spin) | 500 | Zr1Se2 | 26.836 | 12 | −57.31565 |  | 0.0464 |
| VASP | r2scan+rvv10 | 600 | Zr1Se2 | 25.829 | 12 | −57.34751 | −0.023 | 0.0011 |
| VASP | r2scan+rvv10 | 600 | Zr1Se2 | 25.829 | 38 | −57.38262 | −0.198 | 0.0181 |
| VASP | r2scan+rvv10 (spin) | 500 | Si2Se4 | 31.674 | 8 | −76.92326 |  | 0.0597 |
| VASP | r2scan+rvv10 | 600 | Si2Se4 | 28.003 | 8 | −76.99636 | 0.027 | 0.0018 |
| VASP | r2scan+rvv10 | 600 | Si2Se4 | 28.027 | 8 | −76.99661 | 0.007 | 0.0023 |
| VASP | r2scan+rvv10 | 600 | Si2Se4 | 28.027 | 27 | −76.99295 | 0.039 | 0.0080 |
| VASP | r2scan+rvv10 (spin) | 500 | Cu16Si4 | 11.700 | 4 | −205.63781 |  | 0.0251 |
| VASP | r2scan+rvv10 | 600 | Cu16Si4 | 11.543 | 6 | −205.21479 | 0.151 | 0.0025 |
| VASP | r2scan+rvv10 (spin) | 500 | Cu16Si4 | 11.543 | 11 | −205.45638 |  | 0.2121 |
| VASP | r2scan+rvv10 | 500 | Cu16Si4 | 11.543 | 11 | −205.45639 |  | 0.2121 |
| VASP | r2scan+rvv10 | 600 | Cu16Si4 | 11.543 | 22 | −205.35500 | −0.027 | 0.1921 |
| VASP | r2scan+rvv10 (spin) | 500 | Cu5Si2Se7 | 20.585 | 11 | −174.23582 |  | 0.1694 |
| VASP | r2scan+rvv10 | 600 | Cu5Si2Se7 | 20.273 | 12 | −174.30358 | 0.006 | 0.0163 |
| VASP | r2scan+rvv10 (spin) | 500 | Cu5Si2Se7 | 20.273 | 31 | −174.25078 |  | 0.0584 |
| VASP | r2scan+rvv10 | 500 | Cu5Si2Se7 | 20.273 | 31 | −174.25078 |  | 0.0581 |
| VASP | r2scan+rvv10 | 600 | Cu5Si2Se7 | 20.273 | 57 | −174.25167 | 0.091 | 0.0505 |
| VASP | r2scan+rvv10 (spin) | 500 | Cu3Se4Si1 | 20.533 | 8 | −99.90752 |  | 0.1846 |
| VASP | r2scan+rvv10 | 600 | Cu3Se4Si1 | 20.252 | 12 | −99.79810 | 0.032 | 0.0011 |
| VASP | r2scan+rvv10 (spin) | 500 | Cu3Se4Si1 | 20.252 | 20 | −99.78823 |  | 0.0325 |
| VASP | r2scan+rvv10 | 500 | Cu3Se4Si1 | 20.252 | 20 | −99.78823 |  | 0.0330 |
| VASP | r2scan+rvv10 | 600 | Cu3Se4Si1 | 20.252 | 38 | −99.78827 | 0.060 | 0.0450 |
